# The RPA on the volume for F1-1: Si4SnPbO12

Its other runs
| Program | Run | Functional | Cutoff or basis | k-mesh | Å³/atom | Energy (eV) | With exact exchange (eV) | RPA correlation (eV) |
| --- | --- | --- | --- | --- | --- | --- | --- | --- |
| VASP | RPA | pbe orbitals | 540 eV | 12×12×6 | 9.348 | −127.48614 |  |  |
| VASP | RPA | pbe orbitals | 540 eV | 2×2×1 | 9.348 | −127.35322 |  |  |
| VASP | RPA | pbe orbitals | 540 eV | 3×3×2 | 9.348 | −127.47340 |  |  |
| VASP | RPA | pbe orbitals | 540 eV | 4×4×2 | 9.348 | −127.48301 |  |  |
| VASP | RPA | pbe orbitals | 540 eV | 12×12×6 | 8.459 | −125.11076 |  |  |
| VASP | RPA | pbe orbitals | 540 eV | 12×12×6 | 10.331 | −127.38728 |  |  |
| VASP | RPA | pbe orbitals | 540 eV | 2×2×1 | 8.459 | −124.99567 | −269.71249 | −188.57873 |
| VASP | RPA | pbe orbitals | 600 eV | 2×2×1 | 8.459 | −125.12252 | −266.49245 |  |
| VASP | RPA | pbe orbitals | 600 eV | 2×2×1 | 8.459 | −125.00200 | −266.84722 |  |
| VASP | RPA | pbe orbitals | 400 eV | 2×2×1 | 8.459 | −123.17233 | −268.70055 | −167.39378 |
| VASP | RPA | pbe orbitals | 400 eV | 3×3×2 | 8.459 | −123.15292 | −266.26556 | −168.05564 |
| VASP | RPA | pbe orbitals | 400 eV | 4×4×2 | 8.459 | −123.17580 | −265.97768 | −168.13000 |
| VASP | RPA | pbe orbitals | 540 eV | 3×3×2 | 8.459 | −125.10460 |  |  |
| VASP | RPA | pbe orbitals | 540 eV | 4×4×2 | 8.459 | −125.10932 |  |  |
| VASP | RPA | pbe orbitals | 540 eV | 2×2×1 | 10.331 | −127.23366 | −266.34824 | −191.66591 |
| VASP | RPA | pbe orbitals | 600 eV | 2×2×1 | 10.331 | −127.34229 | −263.75322 |  |
| VASP | RPA | pbe orbitals | 600 eV | 2×2×1 | 10.331 | −127.23319 | −263.66103 |  |
| VASP | RPA | pbe orbitals | 400 eV | 2×2×1 | 10.331 | −125.43085 | −265.29521 | −170.79575 |
| VASP | RPA | pbe orbitals | 400 eV | 3×3×2 | 10.331 | −125.60059 | −263.12254 | −171.79377 |
| VASP | RPA | pbe orbitals | 400 eV | 4×4×2 | 10.331 | −125.62820 | −262.84386 | −171.92893 |
| VASP | RPA | pbe orbitals | 540 eV | 3×3×2 | 10.331 | −127.36310 |  |  |
| VASP | RPA | pbe orbitals | 540 eV | 4×4×2 | 10.331 | −127.38111 |  |  |
